# A search for the first reaction for S135: AgB3PbF12

Its self-consistent runs, the preliminary ones and those for corrections included. Energies and band edges depend on the cutoff and k-points, and different programs and functionals share no zero
| Program | Functional | Cutoff (eV) | Cell | Å³/atom | k-points | Energy (eV) | Pressure (GPa) | Largest force (eV/Å) |
| --- | --- | --- | --- | --- | --- | --- | --- | --- |
| VASP | r2scan+rvv10 (spin) | 500 | Ag4B4F16 | 11.825 | 10 | −209.75626 |  | 0.1112 |
| VASP | r2scan+rvv10 | 600 | Ag4B4F16 | 11.425 | 6 | −209.84286 | −0.030 | 0.0117 |
| VASP | r2scan+rvv10 | 600 | Ag4B4F16 | 11.425 | 24 | −209.84324 | −0.037 | 0.0128 |
| VASP | r2scan+rvv10 (spin) | 500 | Pb1B2F8 | 11.749 | 14 | −125.70027 |  | 0.1200 |
| VASP | r2scan+rvv10 | 600 | Pb1B2F8 | 11.451 | 12 | −125.70890 | 0.091 | 0.0337 |
| VASP | r2scan+rvv10 | 600 | Pb1B2F8 | 11.451 | 48 | −125.70893 | 0.105 | 0.0338 |
| VASP | r2scan+rvv10 (spin) | 500 | Li12Nb4O16 | 9.258 | 4 | −330.09512 |  | 0.0854 |
| VASP | r2scan+rvv10 | 600 | Li12Nb4O16 | 9.147 | 4 | −330.18565 | −0.021 | 0.0149 |
| VASP | r2scan+rvv10 | 600 | Li12Nb4O16 | 9.147 | 8 | −330.18631 | −0.016 | 0.0144 |
| VASP | r2scan+rvv10 (spin) | 500 | Li4Nb12O32 | 11.593 | 5 | −651.44331 |  | 0.1449 |
| VASP | r2scan+rvv10 | 600 | Li4Nb12O32 | 11.325 | 5 | −651.72198 | 0.028 | 0.0131 |
| VASP | r2scan+rvv10 | 600 | Li4Nb12O32 | 11.325 | 15 | −651.72344 | 0.037 | 0.0130 |
| VASP | r2scan+rvv10 (spin) | 500 | Li2Nb2O6 | 10.530 | 13 | −122.97989 |  | 0.0737 |
| VASP | r2scan+rvv10 | 600 | Li2Nb2O6 | 10.457 | 6 | −123.00228 | −0.008 | 0.0151 |
| VASP | r2scan+rvv10 | 600 | Li2Nb2O6 | 10.457 | 32 | −123.00378 | −0.025 | 0.0209 |
| VASP | r2scan+rvv10 (spin) | 500 | Li8Nb8O24 | 10.538 | 10 | −491.39338 |  | 0.4625 |
| VASP | r2scan+rvv10 | 600 | Li8Nb8O24 | 10.459 | 5 | −492.01123 | −0.001 | 0.0143 |
| VASP | r2scan+rvv10 | 600 | Li8Nb8O24 | 10.459 | 31 | −492.01696 | 0.014 | 0.0222 |
| VASP | r2scan+rvv10 (spin) | 500 | Li10Nb10O30 | 10.654 | 10 | −614.45312 |  | 0.5321 |
| VASP | r2scan+rvv10 | 600 | Li10Nb10O30 | 10.466 | 5 | −615.01493 | −0.072 | 0.0355 |
| VASP | r2scan+rvv10 | 600 | Li10Nb10O30 | 10.466 | 26 | −615.02158 | −0.065 | 0.0422 |
| VASP | r2scan+rvv10 (spin) | 500 | Li2B2F8 | 10.016 | 14 | −83.50774 |  | 0.0981 |
| VASP | r2scan+rvv10 | 600 | Li2B2F8 | 9.671 | 12 | −83.52962 | 0.140 | 0.0291 |
| VASP | r2scan+rvv10 | 600 | Li2B2F8 | 9.671 | 40 | −83.52555 | 0.050 | 0.0210 |
| VASP | r2scan+rvv10 (spin) | 500 | Nb2B2O8 | 8.871 | 9 | −146.85873 |  | 0.0813 |
| VASP | r2scan+rvv10 | 600 | Nb2B2O8 | 8.836 | 6 | −146.86335 | −0.090 | 0.0137 |
| VASP | r2scan+rvv10 | 600 | Nb2B2O8 | 8.836 | 27 | −146.86550 | −0.048 | 0.0119 |
| VASP | r2scan+rvv10 (spin) | 500 | Nb2Pb2F14 | 13.502 | 11 | −259.54656 |  | 0.0529 |
| VASP | r2scan+rvv10 | 600 | Nb2Pb2F14 | 13.194 | 8 | −259.60082 | −0.012 | 0.0064 |
| VASP | r2scan+rvv10 | 600 | Nb2Pb2F14 | 13.194 | 32 | −259.60233 | 0.007 | 0.0065 |
| VASP | r2scan+rvv10 (spin) | 500 | Pb4B4O4F12 | 12.193 | 10 | −374.16229 |  | 0.1174 |
| VASP | r2scan+rvv10 | 600 | Pb4B4O4F12 | 11.667 | 7 | −374.22144 | 0.148 | 0.0086 |
| VASP | r2scan+rvv10 | 600 | Pb4B4O4F12 | 11.667 | 37 | −374.22116 | 0.054 | 0.0095 |
| VASP | r2scan+rvv10 (spin) | 500 | Pb1O3B2F2 | 10.619 | 13 | −114.08064 |  | 0.1071 |
| VASP | r2scan+rvv10 | 600 | Pb1O3B2F2 | 10.226 | 13 | −114.11593 | 0.022 | 0.0077 |
| VASP | r2scan+rvv10 | 600 | Pb1O3B2F2 | 10.226 | 44 | −114.11625 | −0.054 | 0.0082 |
| VASP | r2scan+rvv10 (spin) | 500 | Li1Nb1F6 | 13.524 | 10 | −74.01623 |  | 0.0088 |
| VASP | r2scan+rvv10 | 600 | Li1Nb1F6 | 12.360 | 6 | −74.06183 | −0.024 | 0.0041 |
| VASP | r2scan+rvv10 | 600 | Li1Nb1F6 | 12.360 | 40 | −74.06405 | −0.042 | 0.0036 |
